# A search for the first reaction for F3-15: ZnFeNiI6

Its self-consistent runs, the preliminary ones and those for corrections included. Energies and band edges depend on the cutoff and k-points, and different programs and functionals share no zero
| Program | Functional | Cutoff (eV) | Cell | Å³/atom | k-points | Energy (eV) | Pressure (GPa) | Largest force (eV/Å) |
| --- | --- | --- | --- | --- | --- | --- | --- | --- |
| VASP | r2scan+rvv10 (spin) | 500 | Fe2I4 | 43.465 | 6 | −129.61739 |  | 0.1242 |
| VASP | r2scan+rvv10 (spin) | 600 | Fe2I4 | 36.741 | 6 | −129.87530 | −0.025 | 0.0017 |
| VASP | r2scan+rvv10 (spin) | 600 | Fe2I4 | 36.615 | 6 | −129.87542 | 0.017 | 0.0024 |
| VASP | r2scan+rvv10 | 500 | Fe2I4 | 36.615 | 8 | −125.09241 |  | 1.5172 |
| VASP | r2scan+rvv10 (spin) | 500 | Fe2I4 | 36.615 | 8 | −129.78025 |  | 0.0238 |
| VASP | r2scan+rvv10 (spin) | 500 | Fe2I4 | 36.615 | 8 | −129.34293 |  | 0.2015 |
| VASP | r2scan+rvv10 (spin) | 500 | Fe4I8 | 36.615 | 8 | −259.59832 |  | 0.0259 |
| VASP | r2scan+rvv10 (spin) | 500 | Fe2I4 | 36.615 | 12 | −129.78137 |  | 0.0242 |
| VASP | r2scan+rvv10 (spin) | 500 | Fe4I8 | 36.615 | 10 | −258.79277 |  | 0.6674 |
| VASP | r2scan+rvv10 (spin) | 500 | Fe2I4 | 36.615 | 11 | −129.77487 |  | 0.0197 |
| VASP | r2scan+rvv10 (spin) | 500 | Fe4I8 | 36.615 | 6 | −259.57668 |  | 0.0182 |
| VASP | r2scan+rvv10 (spin) | 500 | Fe2I4 | 36.615 | 8 | −129.77435 |  | 0.0204 |
| VASP | r2scan+rvv10 (spin) | 600 | Fe4I8 | 36.615 | 21 | −259.84224 | −0.107 | 0.0173 |
| VASP | r2scan+rvv10 (spin) | 500 | Fe2I4 | 43.465 | 15 | −129.62694 |  | 0.1186 |
| VASP | r2scan+rvv10 (spin) | 500 | Fe2I4 | 43.465 | 15 | −129.21997 |  | 0.0647 |
| VASP | r2scan+rvv10 (spin) | 500 | Fe4I8 | 43.465 | 18 | −258.47339 |  | 0.6695 |
| VASP | r2scan+rvv10 (spin) | 500 | Fe2I4 | 43.465 | 17 | −129.62748 |  | 0.1183 |
| VASP | r2scan+rvv10 (spin) | 500 | Ni1I2 | 31.645 | 10 | −62.00723 |  | 0.0360 |
| VASP | r2scan+rvv10 (spin) | 600 | Ni1I2 | 30.283 | 8 | −62.02016 | −0.007 | 0.0027 |
| VASP | r2scan+rvv10 (spin) | 600 | Ni1I2 | 29.534 | 10 | −62.05691 | 0.017 | 0.0041 |
| VASP | r2scan+rvv10 (spin) | 600 | Ni1I2 | 29.534 | 35 | −62.05721 | 0.094 | 0.0042 |
| VASP | r2scan+rvv10 | 500 | Ni1I2 | 29.534 | 16 | −61.14193 |  | 0.2919 |
| VASP | r2scan+rvv10 (spin) | 500 | Ni1I2 | 29.534 | 16 | −62.02269 |  | 0.0076 |
| VASP | r2scan+rvv10 (spin) | 500 | Ni2I4 | 29.534 | 20 | −123.99535 |  | 0.0315 |
| VASP | r2scan+rvv10 (spin) | 500 | Ni2I4 | 29.534 | 10 | −124.07181 |  | 0.0056 |
| VASP | r2scan+rvv10 (spin) | 500 | Ni1I2 | 29.534 | 20 | −62.02519 |  | 0.0069 |
| VASP | r2scan+rvv10 (spin) | 500 | Ni2I4 | 29.534 | 21 | −124.01363 |  | 0.0403 |
| VASP | r2scan+rvv10 (spin) | 600 | Ni2I4 | 29.534 | 20 | −124.13534 | 0.014 | 0.0090 |
| VASP | r2scan+rvv10 (spin) | 500 | Zn16I32 | 40.875 | 3 | −946.56998 |  | 0.0246 |
| VASP | r2scan+rvv10 | 600 | Zn16I32 | 37.110 | 3 | −947.02758 | 0.010 | 0.0021 |
| VASP | r2scan+rvv10 | 600 | Zn16I32 | 37.110 | 5 | −947.13273 | −0.061 | 0.0105 |
| VASP | r2scan+rvv10 (spin) | 500 | Au4I4 | 33.309 | 6 | −295.33720 |  | 0.1507 |
| VASP | r2scan+rvv10 | 600 | Au4I4 | 32.504 | 6 | −295.34032 | 0.024 | 0.0066 |
| VASP | r2scan+rvv10 | 600 | Au4I4 | 32.504 | 18 | −295.38505 | −0.116 | 0.0169 |
| VASP | r2scan+rvv10 (spin) | 500 | Zn1Au8 | 17.340 | 14 | −404.31195 |  | 0.0233 |
| VASP | r2scan+rvv10 | 600 | Zn1Au8 | 16.927 | 17 | −404.41908 | −0.065 | 0.0067 |
| VASP | r2scan+rvv10 (spin) | 500 | Zn1Au8 | 16.927 | 53 | −404.33823 |  | 0.0452 |
| VASP | r2scan+rvv10 | 500 | Zn1Au8 | 16.927 | 53 | −404.33823 |  | 0.0476 |
| VASP | r2scan+rvv10 | 600 | Zn1Au8 | 16.927 | 89 | −404.43380 | 0.022 | 0.0370 |
| VASP | r2scan+rvv10 (spin) | 500 | Au8Ni1 | 16.822 | 9 | −407.45293 |  | 0.0249 |
| VASP | r2scan+rvv10 | 600 | Au8Ni1 | 16.517 | 11 | −407.33704 | 0.084 | 0.0023 |
| VASP | r2scan+rvv10 (spin) | 500 | Au8Ni1 | 16.517 | 26 | −407.34596 |  | 0.0348 |
| VASP | r2scan+rvv10 | 500 | Au8Ni1 | 16.517 | 26 | −407.34596 |  | 0.0382 |
| VASP | r2scan+rvv10 | 600 | Au8Ni1 | 16.517 | 42 | −407.37582 | 0.392 | 0.0239 |
| VASP | r2scan+rvv10 (spin) | 500 | Fe2I6 | 38.989 | 4 | −178.51815 |  | 0.0812 |
| VASP | r2scan+rvv10 (spin) | 600 | Fe2I6 | 35.131 | 4 | −178.76356 | 0.003 | 0.0018 |
| VASP | r2scan+rvv10 (spin) | 600 | Fe2I6 | 35.190 | 5 | −178.76400 | 0.016 | 0.0154 |
| VASP | r2scan+rvv10 (spin) | 600 | Fe2I6 | 35.190 | 24 | −178.76376 | 0.023 | 0.0191 |
| VASP | r2scan+rvv10 | 500 | Fe2I6 | 35.190 | 10 | −175.36182 |  | 1.1363 |
| VASP | r2scan+rvv10 (spin) | 500 | Fe2I6 | 35.190 | 10 | −178.63214 |  | 0.0150 |
| VASP | r2scan+rvv10 (spin) | 500 | Fe2I6 | 35.190 | 10 | −178.64257 |  | 0.0370 |
| VASP | r2scan+rvv10 (spin) | 500 | Fe4I12 | 35.190 | 5 | −357.33548 |  | 0.0185 |
| VASP | r2scan+rvv10 (spin) | 500 | Fe4I12 | 35.190 | 5 | −357.27502 |  | 0.0396 |
| VASP | r2scan+rvv10 (spin) | 600 | Fe4I12 | 35.190 | 9 | −357.60019 | −0.090 | 0.0166 |
| VASP | r2scan+rvv10 (spin) | 500 | Ni1I2 | 30.464 | 12 | −62.01388 |  | 0.0342 |
| VASP | r2scan+rvv10 (spin) | 600 | Ni1I2 | 29.990 | 7 | −62.04809 | 0.001 | 0.0044 |
| VASP | r2scan+rvv10 | 500 | Ni1I2 | 29.990 | 12 | −61.15229 |  | 0.3472 |
| VASP | r2scan+rvv10 (spin) | 500 | Ni1I2 | 29.990 | 12 | −62.01650 |  | 0.0013 |
| VASP | r2scan+rvv10 (spin) | 500 | Ni2I4 | 29.990 | 13 | −123.99461 |  | 0.0367 |
| VASP | r2scan+rvv10 (spin) | 500 | Ni1I2 | 29.990 | 14 | −62.02180 |  | 0.0001 |
| VASP | r2scan+rvv10 (spin) | 500 | Ni2I4 | 29.990 | 7 | −124.05847 |  | 0.0094 |
| VASP | r2scan+rvv10 (spin) | 500 | Ni2I4 | 29.990 | 16 | −123.99955 |  | 0.0408 |
| VASP | r2scan+rvv10 (spin) | 600 | Ni2I4 | 29.990 | 19 | −124.12655 | −0.175 | 0.0134 |
